# The removal of one atom for S38: Ag4B2OF8

Its self-consistent runs, the preliminary ones and those for corrections included. Energies and band edges depend on the cutoff and k-points, and different programs and functionals share no zero
| Program | Functional | Cutoff (eV) | Cell | Å³/atom | k-points | Energy (eV) | Pressure (GPa) | Largest force (eV/Å) |
| --- | --- | --- | --- | --- | --- | --- | --- | --- |
| VASP | r2scan+rvv10 | 600 | Ag7B4O2F16 | 12.337 | 7 | −277.28978 | 1.441 | 0.5418 |
| VASP | r2scan+rvv10 (spin) | 600 | Ag7B4O2F16 | 12.337 | 7 | −277.40345 | 1.446 | 0.5071 |
| VASP | r2scan+rvv10 (spin) | 600 | Ag7B4O2F16 | 12.337 | 7 | −277.40345 | 1.441 | 0.5067 |
| VASP | r2scan+rvv10 (spin) | 600 | Ag7B4O2F16 | 12.253 | 7 | −277.81054 | 0.022 | 0.0313 |
| VASP | r2scan+rvv10 | 600 | Ag7B4O2F16 | 12.423 | 7 | −277.43904 | 1.219 | 0.4785 |
| VASP | r2scan+rvv10 (spin) | 600 | Ag7B4O2F16 | 12.423 | 7 | −277.51117 | 1.231 | 0.5596 |
| VASP | r2scan+rvv10 (spin) | 600 | Ag7B4O2F16 | 12.423 | 7 | −277.51117 | 1.235 | 0.5592 |
| VASP | r2scan+rvv10 (spin) | 600 | Ag7B4O2F16 | 12.376 | 7 | −277.78099 | 0.004 | 0.0193 |
| VASP | r2scan+rvv10 (spin) | 600 | Ag7B4O2F16 | 12.240 | 7 | −277.81036 | 0.029 | 0.0032 |
| VASP | r2scan+rvv10 (spin) | 600 | Ag7B4O2F16 | 12.239 | 7 | −277.81016 | −0.002 | 0.0281 |
| VASP | r2scan+rvv10 (spin) | 600 | Ag7B4O2F16 | 12.239 | 7 | −277.81015 | −0.004 | 0.0279 |
| VASP | r2scan+rvv10 (spin) | 600 | Ag7B4O2F16 | 12.241 | 7 | −277.81034 | −0.022 | 0.0052 |
| VASP | r2scan+rvv10 (spin) | 600 | Ag7B4O2F16 | 12.241 | 26 | −277.81075 | −0.007 | 0.0022 |
| VASP | r2scan+rvv10 | 600 | Ag8B4O2F16 | 12.228 | 7 | −296.93065 | −0.008 | 0.0117 |
| VASP | r2scan+rvv10 | 600 | Ag8B4O2F16 | 12.228 | 26 | −296.93155 | 0.015 | 0.0088 |
| VASP | r2scan+rvv10 (spin) | 600 | Ag8B4O2F16 | 12.242 | 7 | −296.92474 | −0.009 | 0.0396 |
| VASP | r2scan+rvv10 (spin) | 600 | Ag8B4O2F16 | 12.253 | 7 | −296.92438 | 0.007 | 0.0432 |
| VASP | r2scan+rvv10 | 600 | Ag8B4O2F16 | 12.242 | 26 | −296.92546 | 0.005 | 0.0390 |
